# A search for spin spirals for S5: FrMnCl3

Its self-consistent runs, the preliminary ones and those for corrections included. Energies and band edges depend on the cutoff and k-points, and different programs and functionals share no zero. A gap that is reported also takes in k-points off these meshes
| Program | Functional | Cutoff (eV) | Cell | Å³/atom | k-points | Energy (eV) | Band edges on its mesh (eV) | Pressure (GPa) | Largest force (eV/Å) |
| --- | --- | --- | --- | --- | --- | --- | --- | --- | --- |
| Our DFT code | r2scan+rvv10 (spin) | 500 | Fr4Mn4Cl12 | 28.627 | 14 | −87529.07461 | 4.8214 8.2557 | −0.285 | 0.0784 |
| Our DFT code | r2scan+rvv10 (spin) | 500 | Fr4Mn4Cl12 | 28.627 | 14 | −87528.99769 | 4.9503 7.9067 | −0.180 | 0.2217 |
| Our DFT code | r2scan+rvv10 (spin) | 500 | Fr4Mn4Cl12 | 28.627 | 14 | −87528.99707 | 4.9462 7.9097 | −0.179 | 0.2356 |
| Our DFT code | r2scan+rvv10 (spin) | 500 | Fr4Mn4Cl12 | 28.627 | 14 | −87528.99499 | 4.9888 7.7307 | −0.175 | 0.1721 |
| Our DFT code | r2scan+rvv10 (spin) | 500 | Fr4Mn4Cl12 | 28.627 | 14 | −87528.99513 | 4.9940 7.7356 | −0.175 | 0.1613 |
| Our DFT code | r2scan+rvv10 (spin) | 500 | Fr4Mn4Cl12 | 28.627 | 14 | −87528.99404 | 4.9610 7.7136 | −0.174 | 0.2318 |
| Our DFT code | r2scan+rvv10 (spin) | 500 | Fr8Mn8Cl24 | 28.627 | 8 | −175058.07388 | 4.8754 7.9799 | −0.233 | 0.1469 |
| Our DFT code | r2scan+rvv10 (spin) | 500 | Fr8Mn8Cl24 | 28.627 | 8 | −175058.07309 | 4.8677 7.9739 | −0.232 | 0.1728 |
| Our DFT code | r2scan+rvv10 (spin) | 500 | Fr8Mn8Cl24 | 28.627 | 8 | −175057.99418 | 4.9656 7.7939 | −0.177 | 0.1060 |
| Our DFT code | r2scan+rvv10 (spin) | 500 | Fr8Mn8Cl24 | 28.627 | 10 | −175057.91035 | 5.0208 7.6479 | −0.119 | 0.1665 |
| Our DFT code | r2scan+rvv10 (spin) | 500 | Fr8Mn8Cl24 | 28.627 | 10 | −175057.90763 | 5.0003 7.6302 | −0.118 | 0.2362 |
| Our DFT code | r2scan+rvv10 (spin) | 500 | Fr8Mn8Cl24 | 28.627 | 10 | −175058.06987 | 4.8897 7.9118 | −0.230 | 0.2327 |
| Our DFT code | r2scan+rvv10 (spin) | 500 | Fr4Mn4Cl12 | 28.627 | 14 | −87528.91070 | 5.0878 7.4338 | −0.055 | 0.0768 |
| Our DFT code | r2scan+rvv10 (spin) | 500 | Fr8Mn8Cl24 | 28.627 | 8 | −175057.82147 | 5.0878 7.4337 | −0.055 | 0.0768 |
| Our DFT code | r2scan+rvv10 (spin) | 500 | Fr8Mn8Cl24 | 28.627 | 10 | −175057.82145 | 5.0878 7.4337 | −0.055 | 0.0768 |
| Our DFT code | r2scan+rvv10 (spin) | 500 | Fr8Mn8Cl24 | 28.627 | 7 | −175058.14991 | 4.8244 8.3091 | −0.285 | 0.0785 |
| Our DFT code | r2scan+rvv10 (spin) | 500 | Fr4Mn4Cl12 | 28.627 | 13 | −87529.07461 | 4.8214 8.2557 | −0.285 | 0.0784 |
| Our DFT code | r2scan+rvv10 (spin) | 500 | Fr8Mn8Cl24 | 28.627 | 8 | −175058.14997 | 4.8036 8.3124 | −0.285 | 0.0783 |
| Our DFT code | r2scan+rvv10 (spin) | 500 | Fr4Mn4Cl12 | 28.627 | 14 | −87529.07463 | 4.8214 8.2557 | −0.285 | 0.0784 |
| Our DFT code | r2scan+rvv10 (spin) | 500 | Fr8Mn8Cl24 | 28.627 | 8 | −175058.14997 | 4.8103 8.3125 | −0.285 | 0.0784 |
| Our DFT code | r2scan+rvv10 (spin) | 500 | Fr8Mn8Cl24 | 28.627 | 8 | −175058.07388 | 4.8771 7.9801 | −0.233 | 0.1469 |
| Our DFT code | r2scan+rvv10 (spin) | 500 | Fr8Mn8Cl24 | 28.627 | 10 | −175058.07257 | 4.9411 7.9498 | −0.232 | 0.1477 |
| Our DFT code | r2scan+rvv10 (spin) | 500 | Fr4Mn4Cl12 | 28.627 | 18 | −87529.07462 | 4.8274 8.2557 | −0.285 | 0.0784 |
| Our DFT code | r2scan+rvv10 (spin) | 500 | Fr8Mn8Cl24 | 28.627 | 10 | −175058.07179 | 4.9370 7.9440 | −0.231 | 0.1735 |
